# Powder patterns and thermal motion: Sr3V5F26, polymorph S10

DFT here is VASP in r²SCAN+rVV10.

The nominal charges in Sr3V5F26 are Sr +2, V +4 and F -1.

Conventional cell of polymorph S10 in DFT, without thermal expansion
| Space group | a (Å) | b | c | α (°) | β | γ |
| --- | --- | --- | --- | --- | --- | --- |
| P-1 | 5.072 | 9.487 | 10.482 | 110.4 | 92.2 | 102.1 |

Its highest X-ray peaks from 2θ = 3.1° to 70°, simulated for a wavelength of 1.5406 Å and lines 0.12° wide, each given by the reflection that adds the most at its top, and how far the learned potential's own cell would shift that
| h k l | d (Å) | 2θ (°) | Peak's height (highest = 100) | Shift in 2θ (°) |
| --- | --- | --- | --- | --- |
| 1 −1 0 | 4.796 | 18.48 | 52 | −0.09 |
| 1 −2 0 | 3.714 | 23.94 | 91 | −0.02 |
| 1 −1 2 | 3.574 | 24.89 | 54 | −0.02 |
| 1 1 −2 | 3.524 | 25.25 | 100 | −0.16 |
| 0 2 1 | 3.504 | 25.40 | 67 | −0.08 |
| 1 1 1 | 3.332 | 26.73 | 90 | −0.29 |

Mean square displacements in S10 at 300 K, in the learned potential (Å²)
| F | V | Sr |
| --- | --- | --- |
| 0.0250 | 0.0125 | 0.0164 |

Limits and warnings
Texture, absorption, anomalous scattering and diffuse scattering are left out.
No thermal expansion could be calculated for S10, so its cell is the static one, and a warm sample's lines would shift.
The neutron pattern is the nuclei's alone, with no magnetic lines.
In S10 50% of the rms force at 600 K isn't harmonic, so its values at that temperature and above are rough.
For Sr in S10 46% of the rms force isn't harmonic at 300 K, so that element's motion is rough from there.
No separate long-range electric term is added to the phonons, so the splitting of longitudinal from transverse optical modes is missing at Γ and rough near it.
